# Tests for magnetic moments: Mn3VSb3O13

The nominal charges in Mn3VSb3O13 are Mn +2, V +5, Sb +5 and O -2.

Our DFT code, spin-polarised r²SCAN+U with U in eV of Mn 5.15, V 5.06, polymorph S10, seeded moments: free atoms (some lines and columns)
Crystal: 20 atoms, lattice volume = 239.583 Å³
Starting moments: Σ|m| = 16.02 μB on 4 of 20 sites
SCF iter   1: F=-41484.117458 eV  dr2=4.79e1  M=15.000 μB ∫|m|=15.395 μB
SCF iter   2: F=-41500.042042 eV  dr2=2.10e1  M=15.000 μB ∫|m|=16.143 μB
SCF iter   9: F=-41513.184907 eV  dr2=1.80e-1  M=15.000 μB ∫|m|=15.942 μB
SCF iter  17: F=-41513.296329 eV  dr2=1.67e-5  M=15.000 μB ∫|m|=15.827 μB
SCF converged after 17 iterations
Magnetization: 15.0000 μB (98.0000 up, 83.0000 down)
Absolute magnetization: 15.8394 μB (∫|ρ↑−ρ↓|, with the PAW one-centre terms)
E sigma→0 (E₀):  -41513.296329 eV

Our DFT code, spin-polarised r²SCAN+U with U in eV of Mn 5.15, V 5.06, polymorph S10, seeded moments: nominal charges (some lines and columns)
Crystal: 20 atoms, lattice volume = 239.583 Å³
Starting moments: Σ|m| = 14.25 μB on 3 of 20 sites
SCF iter   1: dr2=5.80e1  M=15.000 μB ∫|m|=15.000 μB
SCF iter   2: dr2=1.38e1  M=14.965 μB ∫|m|=14.986 μB
SCF iter  11: F=-41512.701094 eV  dr2=8.50e-1  M=15.000 μB ∫|m|=15.797 μB
SCF iter  20: F=-41513.296356 eV  dr2=2.88e-6  M=15.000 μB ∫|m|=15.828 μB
SCF converged after 20 iterations
Magnetization: 15.0000 μB (98.0000 up, 83.0000 down)
Absolute magnetization: 15.8399 μB (∫|ρ↑−ρ↓|, with the PAW one-centre terms)
E sigma→0 (E₀):  -41513.296356 eV

Our DFT code, spin-polarised r²SCAN+U with U in eV of Mn 5.15, V 5.06, polymorph S10, seeded moments: last state (some lines and columns)
Crystal: 20 atoms, lattice volume = 239.583 Å³
Starting moments: Σ|m| = 14.7 μB on 4 of 20 sites
SCF iter   1: dr2=5.66e1  M=15.051 μB ∫|m|=15.763 μB
SCF iter   2: dr2=1.22e1  M=15.000 μB ∫|m|=15.501 μB
SCF iter   8: dr2=5.96e-3  M=15.000 μB ∫|m|=15.801 μB
SCF iter  15: F=-41513.296349 eV  dr2=3.81e-6  M=15.000 μB ∫|m|=15.828 μB
SCF converged after 15 iterations
Magnetization: 15.0000 μB (98.0000 up, 83.0000 down)
Absolute magnetization: 15.8398 μB (∫|ρ↑−ρ↓|, with the PAW one-centre terms)
E sigma→0 (E₀):  -41513.296349 eV

Our DFT code, spin-polarised r²SCAN+U with U in eV of Mn 4.75, V 5.26, polymorph F1 (state F1-1), seeded moments: free atoms (some lines and columns)
Crystal: 40 atoms, lattice volume = 463.511 Å³
Starting moments: Σ|m| = 30.52 μB on 8 of 40 sites
SCF iter   1: F=-82915.899170 eV  dr2=1.52e2  M=29.709 μB ∫|m|=29.950 μB
SCF iter   2: F=-82992.404219 eV  dr2=5.32e1  M=30.004 μB ∫|m|=30.539 μB
SCF iter  11: F=-83026.497292 eV  dr2=3.22e-2  M=30.000 μB ∫|m|=31.313 μB
SCF iter  20: F=-83026.515912 eV  dr2=6.41e-6  M=30.000 μB ∫|m|=31.246 μB
SCF converged after 20 iterations
Magnetization: 30.0000 μB (196.0000 up, 166.0000 down)
Absolute magnetization: 31.2655 μB (∫|ρ↑−ρ↓|, with the PAW one-centre terms)
E sigma→0 (E₀):  -83026.515912 eV

Our DFT code, spin-polarised r²SCAN+U with U in eV of Mn 4.75, V 5.26, polymorph F1 (state F1-1), seeded moments: nominal charges (some lines and columns)
Crystal: 40 atoms, lattice volume = 463.511 Å³
Starting moments: Σ|m| = 28.5 μB on 6 of 40 sites
SCF iter   1: dr2=1.56e2  M=28.903 μB ∫|m|=29.124 μB
SCF iter   2: dr2=5.22e1  M=29.181 μB ∫|m|=29.670 μB
SCF iter  17: F=-83026.357903 eV  dr2=4.84e-3  M=26.000 μB ∫|m|=30.646 μB
SCF iter  33: F=-83026.398273 eV  dr2=1.90e-6  M=26.000 μB ∫|m|=30.611 μB
SCF converged after 33 iterations
Magnetization: 26.0000 μB (194.0000 up, 168.0000 down)
Absolute magnetization: 30.6208 μB (∫|ρ↑−ρ↓|, with the PAW one-centre terms)
E sigma→0 (E₀):  -83026.398273 eV

Our DFT code, spin-polarised r²SCAN+U with U in eV of Mn 4.75, V 5.26, polymorph F1 (state F1-1), seeded moments: last state (some lines and columns)
Crystal: 40 atoms, lattice volume = 463.511 Å³
Starting moments: Σ|m| = 29.32 μB on 8 of 40 sites
SCF iter   1: dr2=3.64e2  M=28.015 μB ∫|m|=29.257 μB
SCF iter   2: dr2=4.65e1  M=30.000 μB ∫|m|=30.792 μB
SCF iter   8: dr2=2.93e-2  M=30.000 μB ∫|m|=31.215 μB
SCF iter  15: F=-83026.515959 eV  dr2=2.91e-6  M=30.000 μB ∫|m|=31.248 μB
SCF converged after 15 iterations
Magnetization: 30.0000 μB (196.0000 up, 166.0000 down)
Absolute magnetization: 31.2675 μB (∫|ρ↑−ρ↓|, with the PAW one-centre terms)
E sigma→0 (E₀):  -83026.515959 eV

Our DFT code, spin-polarised r²SCAN+U with U in eV of Mn 4.44, V 5.73, polymorph F2 (state F2-1), seeded moments: free atoms (some lines and columns)
Crystal: 40 atoms, lattice volume = 472.765 Å³
Starting moments: Σ|m| = 31.36 μB on 8 of 40 sites
SCF iter   1: F=-82959.014102 eV  dr2=1.08e2  M=30.000 μB ∫|m|=30.398 μB
SCF iter   2: F=-83010.390584 eV  dr2=2.83e1  M=30.000 μB ∫|m|=30.908 μB
SCF iter  10: F=-83025.487013 eV  dr2=3.35e-3  M=30.000 μB ∫|m|=31.674 μB
SCF iter  18: F=-83025.493105 eV  dr2=5.24e-6  M=30.000 μB ∫|m|=31.851 μB
SCF converged after 18 iterations
Magnetization: 30.0000 μB (196.0000 up, 166.0000 down)
Absolute magnetization: 31.8646 μB (∫|ρ↑−ρ↓|, with the PAW one-centre terms)
E sigma→0 (E₀):  -83025.493105 eV

Our DFT code, spin-polarised r²SCAN+U with U in eV of Mn 4.44, V 5.73, polymorph F2 (state F2-1), seeded moments: nominal charges (some lines and columns)
Crystal: 40 atoms, lattice volume = 472.765 Å³
Starting moments: Σ|m| = 28.5 μB on 6 of 40 sites
SCF iter   1: dr2=1.29e2  M=30.000 μB ∫|m|=30.000 μB
SCF iter   2: dr2=2.78e1  M=30.000 μB ∫|m|=30.038 μB
SCF iter  14: F=-83025.410542 eV  dr2=6.28e-2  M=30.000 μB ∫|m|=31.160 μB
SCF iter  26: F=-83025.493087 eV  dr2=6.17e-6  M=30.000 μB ∫|m|=31.857 μB
SCF converged after 26 iterations
Magnetization: 30.0000 μB (196.0000 up, 166.0000 down)
Absolute magnetization: 31.8710 μB (∫|ρ↑−ρ↓|, with the PAW one-centre terms)
E sigma→0 (E₀):  -83025.493087 eV

Our DFT code, spin-polarised r²SCAN+U with U in eV of Mn 4.44, V 5.73, polymorph F2 (state F2-1), seeded moments: last state (some lines and columns)
Crystal: 40 atoms, lattice volume = 472.765 Å³
Starting moments: Σ|m| = 29.89 μB on 11 of 40 sites
SCF iter   1: dr2=1.19e2  M=30.000 μB ∫|m|=30.917 μB
SCF iter   2: dr2=2.52e1  M=30.000 μB ∫|m|=31.194 μB
SCF iter  10: F=-83025.489410 eV  dr2=2.79e-3  M=30.000 μB ∫|m|=31.654 μB
SCF iter  19: F=-83025.493118 eV  dr2=2.36e-6  M=30.000 μB ∫|m|=31.855 μB
SCF converged after 19 iterations
Magnetization: 30.0000 μB (196.0000 up, 166.0000 down)
Absolute magnetization: 31.8683 μB (∫|ρ↑−ρ↓|, with the PAW one-centre terms)
E sigma→0 (E₀):  -83025.493118 eV

Our DFT code, spin-polarised r²SCAN+U with U in eV of Mn 5.31, V 5.59, polymorph S111, seeded moments: free atoms (some lines and columns)
Crystal: 40 atoms, lattice volume = 490.441 Å³
Starting moments: Σ|m| = 31.5 μB on 8 of 40 sites
SCF iter   1: F=-82966.600921 eV  dr2=9.94e1  M=30.000 μB ∫|m|=30.393 μB
SCF iter   2: F=-83010.473299 eV  dr2=2.83e1  M=30.000 μB ∫|m|=30.965 μB
SCF iter  14: F=-83024.580406 eV  dr2=2.74e-3  M=30.000 μB ∫|m|=31.834 μB
SCF iter  26: F=-83024.604615 eV  dr2=6.76e-6  M=30.000 μB ∫|m|=32.093 μB
SCF converged after 26 iterations
Magnetization: 30.0000 μB (196.0000 up, 166.0000 down)
Absolute magnetization: 32.1013 μB (∫|ρ↑−ρ↓|, with the PAW one-centre terms)
E sigma→0 (E₀):  -83024.604615 eV

Our DFT code, spin-polarised r²SCAN+U with U in eV of Mn 5.31, V 5.59, polymorph S111, seeded moments: nominal charges (some lines and columns)
Crystal: 40 atoms, lattice volume = 490.441 Å³
Starting moments: Σ|m| = 28.5 μB on 6 of 40 sites
SCF iter   1: dr2=1.19e2  M=30.000 μB ∫|m|=30.000 μB
SCF iter   2: dr2=2.76e1  M=30.000 μB ∫|m|=30.027 μB
SCF iter  15: F=-83024.564436 eV  dr2=1.38e-2  M=30.000 μB ∫|m|=31.572 μB
SCF iter  29: F=-83024.604616 eV  dr2=1.51e-5  M=30.000 μB ∫|m|=32.095 μB
SCF converged after 29 iterations
Magnetization: 30.0000 μB (196.0000 up, 166.0000 down)
Absolute magnetization: 32.1031 μB (∫|ρ↑−ρ↓|, with the PAW one-centre terms)
E sigma→0 (E₀):  -83024.604616 eV

Our DFT code, spin-polarised r²SCAN+U with U in eV of Mn 5.31, V 5.59, polymorph S111, seeded moments: last state (some lines and columns)
Crystal: 40 atoms, lattice volume = 490.441 Å³
Starting moments: Σ|m| = 29.96 μB on 11 of 40 sites
SCF iter   1: dr2=1.10e2  M=30.302 μB ∫|m|=31.263 μB
SCF iter   2: dr2=3.75e1  M=30.000 μB ∫|m|=31.216 μB
SCF iter  11: F=-83024.594578 eV  dr2=3.60e-3  M=30.000 μB ∫|m|=31.876 μB
SCF iter  20: F=-83024.604613 eV  dr2=1.58e-5  M=30.000 μB ∫|m|=32.098 μB
SCF converged after 20 iterations
Magnetization: 30.0000 μB (196.0000 up, 166.0000 down)
Absolute magnetization: 32.1062 μB (∫|ρ↑−ρ↓|, with the PAW one-centre terms)
E sigma→0 (E₀):  -83024.604613 eV

Our DFT code, spin-polarised r²SCAN+U with U in eV of Mn 4.39, V 5.15, polymorph S119, seeded moments: free atoms (some lines and columns)
Crystal: 20 atoms, lattice volume = 241.374 Å³
Starting moments: Σ|m| = 15.89 μB on 4 of 20 sites
SCF iter   1: F=-41479.296230 eV  dr2=5.42e1  M=15.000 μB ∫|m|=15.281 μB
SCF iter   2: F=-41505.710775 eV  dr2=1.36e1  M=15.000 μB ∫|m|=15.577 μB
SCF iter  12: F=-41513.421603 eV  dr2=4.13e-3  M=15.000 μB ∫|m|=15.807 μB
SCF iter  23: F=-41513.442350 eV  dr2=3.75e-6  M=15.000 μB ∫|m|=15.690 μB
SCF converged after 23 iterations
Magnetization: 15.0000 μB (98.0000 up, 83.0000 down)
Absolute magnetization: 15.7041 μB (∫|ρ↑−ρ↓|, with the PAW one-centre terms)
E sigma→0 (E₀):  -41513.442350 eV

Our DFT code, spin-polarised r²SCAN+U with U in eV of Mn 4.39, V 5.15, polymorph S119, seeded moments: nominal charges (some lines and columns)
Crystal: 20 atoms, lattice volume = 241.374 Å³
Starting moments: Σ|m| = 14.25 μB on 3 of 20 sites
SCF iter   1: dr2=6.46e1  M=15.000 μB ∫|m|=15.000 μB
SCF iter   2: dr2=1.37e1  M=15.000 μB ∫|m|=15.021 μB
SCF iter  14: F=-41513.422629 eV  dr2=1.63e-2  M=15.000 μB ∫|m|=15.722 μB
SCF iter  26: F=-41513.442372 eV  dr2=1.88e-6  M=15.000 μB ∫|m|=15.690 μB
SCF converged after 26 iterations
Magnetization: 15.0000 μB (98.0000 up, 83.0000 down)
Absolute magnetization: 15.7035 μB (∫|ρ↑−ρ↓|, with the PAW one-centre terms)
E sigma→0 (E₀):  -41513.442372 eV

Our DFT code, spin-polarised r²SCAN+U with U in eV of Mn 4.39, V 5.15, polymorph S119, seeded moments: last state (some lines and columns)
Crystal: 20 atoms, lattice volume = 241.374 Å³
Starting moments: Σ|m| = 14.69 μB on 4 of 20 sites
SCF iter   1: dr2=5.74e1  M=15.000 μB ∫|m|=15.516 μB
SCF iter   2: dr2=1.19e1  M=15.000 μB ∫|m|=15.496 μB
SCF iter   8: dr2=9.12e-4  M=15.000 μB ∫|m|=15.675 μB
SCF iter  14: F=-41513.442343 eV  dr2=7.14e-6  M=15.000 μB ∫|m|=15.692 μB
SCF converged after 14 iterations
Magnetization: 15.0000 μB (98.0000 up, 83.0000 down)
Absolute magnetization: 15.7052 μB (∫|ρ↑−ρ↓|, with the PAW one-centre terms)
E sigma→0 (E₀):  -41513.442343 eV

Our DFT code, spin-polarised r²SCAN+U with U in eV of Mn 4.89, V 5.05, polymorph S65 (state S36), seeded moments: free atoms (some lines and columns)
Crystal: 40 atoms, lattice volume = 478.491 Å³
Starting moments: Σ|m| = 32.04 μB on 8 of 40 sites
SCF iter   1: F=-82965.599166 eV  dr2=9.88e1  M=30.000 μB ∫|m|=30.771 μB
SCF iter   2: F=-83001.292472 eV  dr2=4.11e1  M=30.000 μB ∫|m|=32.167 μB
SCF iter   9: F=-83026.880325 eV  dr2=3.01e-2  M=30.000 μB ∫|m|=31.857 μB
SCF iter  16: F=-83026.922170 eV  dr2=7.87e-6  M=30.000 μB ∫|m|=31.559 μB
SCF converged after 16 iterations
Magnetization: 30.0000 μB (196.0000 up, 166.0000 down)
Absolute magnetization: 31.5846 μB (∫|ρ↑−ρ↓|, with the PAW one-centre terms)
E sigma→0 (E₀):  -83026.922170 eV

Our DFT code, spin-polarised r²SCAN+U with U in eV of Mn 4.89, V 5.05, polymorph S65 (state S36), seeded moments: nominal charges (some lines and columns)
Crystal: 40 atoms, lattice volume = 478.491 Å³
Starting moments: Σ|m| = 28.5 μB on 6 of 40 sites
SCF iter   1: dr2=1.19e2  M=30.000 μB ∫|m|=30.000 μB
SCF iter   2: dr2=3.29e1  M=28.854 μB ∫|m|=29.359 μB
SCF iter  14: F=-83026.622137 eV  dr2=4.07e-1  M=28.000 μB ∫|m|=31.328 μB
SCF iter  27: F=-83026.874210 eV  dr2=3.62e-5  M=28.000 μB ∫|m|=31.348 μB
SCF converged after 27 iterations
Magnetization: 28.0000 μB (195.0000 up, 167.0000 down)
Absolute magnetization: 31.3716 μB (∫|ρ↑−ρ↓|, with the PAW one-centre terms)
E sigma→0 (E₀):  -83026.874210 eV

Our DFT code, spin-polarised r²SCAN+U with U in eV of Mn 4.89, V 5.05, polymorph S65 (state S36), seeded moments: last state (some lines and columns)
Crystal: 40 atoms, lattice volume = 478.491 Å³
Starting moments: Σ|m| = 29.38 μB on 8 of 40 sites
SCF iter   1: dr2=1.17e2  M=30.121 μB ∫|m|=31.523 μB
SCF iter   2: dr2=3.63e1  M=30.000 μB ∫|m|=30.989 μB
SCF iter   8: dr2=8.82e-3  M=30.000 μB ∫|m|=31.514 μB
SCF iter  14: F=-83026.922253 eV  dr2=2.15e-5  M=30.000 μB ∫|m|=31.550 μB
SCF converged after 14 iterations
Magnetization: 30.0000 μB (196.0000 up, 166.0000 down)
Absolute magnetization: 31.5761 μB (∫|ρ↑−ρ↓|, with the PAW one-centre terms)
E sigma→0 (E₀):  -83026.922253 eV
